# Powder patterns and thermal motion: FeCuNiO3, polymorph S252

DFT here is VASP in r²SCAN+rVV10.

The nominal charges in FeCuNiO3 are Fe +2, Cu +2, Ni +2 and O -2.

Conventional cell of polymorph S252 at 300 K, from DFT's static cell and the learned potential's expansion by zero-point and thermal motion together
| Space group | a (Å) | b | c | α (°) | β | γ |
| --- | --- | --- | --- | --- | --- | --- |
| P1 | 3.009 | 5.198 | 32.430 | 92.8 | 92.6 | 90.0 |

Its highest X-ray peaks from 2θ = 3.1° to 70°, simulated for a wavelength of 1.5406 Å and lines 0.12° wide, each given by the reflection that adds the most at its top, and how far the learned potential's own cell would shift that
| h k l | d (Å) | 2θ (°) | Peak's height (highest = 100) | Shift in 2θ (°) |
| --- | --- | --- | --- | --- |
| 0 0 2 | 16.179 | 5.46 | 43 | 0.02 |
| 0 0 12 | 2.696 | 33.20 | 100 | 0.11 |
| −1 1 3 | 2.539 | 35.32 | 48 | −0.02 |
| 0 2 −4 | 2.508 | 35.78 | 56 | −0.09 |
| 1 1 −7 | 2.330 | 38.62 | 40 | 0.03 |
| 1 3 −1 | 1.501 | 61.75 | 55 | −0.16 |

Mean square displacements in S252 at 300 K, in the learned potential (Å²)
| O | Fe | Ni | Cu |
| --- | --- | --- | --- |
| 0.0054 | 0.0051 | 0.0044 | 0.0095 |

Limits and warnings
Texture, absorption, anomalous scattering and diffuse scattering are left out.
The neutron pattern is the nuclei's alone, with no magnetic lines.
No separate long-range electric term is added to the phonons, so the splitting of longitudinal from transverse optical modes is missing at Γ and rough near it.
Fluorescence from Fe would raise the background at this wavelength (copper Kα₁).
